# Thermal expansion and heat capacity: Rb3Li2Tl2Ag2Sb9O27, polymorph S7

The nominal charges in Rb3Li2Tl2Ag2Sb9O27 are Rb +1, Li +1, Tl +1, Ag +1, Sb +5 and O -2.

Thermal expansion and heat capacity of polymorph S7, from harmonic phonons in the learned potential
| At 300 K | Value | Error bar | The bar covers |
| --- | --- | --- | --- |
| Volume expansion, first order (10⁻⁶/K) | 26.4 | ±2.5 | supercell, mesh and strain; the two theories |
| Volume expansion, quasi-harmonic over volume (10⁻⁶/K) | 28.9 | ±2.5 | the two theories; the fit's range |
| Grüneisen parameter, αBV/Cv | 0.76 | ±0.07 | supercell, mesh and strain; the two theories |
| Cp (J/(K mol of atoms)) | 18.98 | ±0.02 | supercell, mesh and strain; the expansion's bar |
| Vibrational entropy (J/(K mol of atoms)) | 21.78 | ±0.01 | supercell, mesh and strain |
| Static bulk modulus (GPa) | 62.8 | ±0.1 | supercell, mesh and strain |
| Bulk modulus, quasi-harmonic over volume (GPa) | 58.7 | ±0.7 | the fit's range |
| Cp (J/(g K)) | 0.353 | ±0.001 | supercell, mesh and strain; the expansion's bar |
| Debye temperature of the hot limit, from the mean square frequency (K) | 783 | not calculated | nothing |

Linear expansion of S7 at 300 K, to first order (10⁻⁶/K)
| Run | Along a | Along b | Along c | Least principal value | Middle | Greatest |
| --- | --- | --- | --- | --- | --- | --- |
| Main | 16.7 | 5.7 | 3.9 | 2.9 | 6.0 | 17.6 |
| Repeated with other settings | 17.0 | 5.6 | 4.1 | 3.0 | 6.0 | 17.8 |

Against temperature
| T (K) | Volume expansion, first order (10⁻⁶/K) | Volume expansion, quasi-harmonic over volume (10⁻⁶/K) | Cp, first order (J/(g K)) | Bulk modulus, quasi-harmonic over volume (GPa) |
| --- | --- | --- | --- | --- |
| 100 | 17.4 | 18.9 | 0.154 | 60.8 |
| 200 | 23.0 | 24.9 | 0.277 | 59.8 |
| 300 | 26.4 | 28.9 | 0.353 | 58.7 |
| 400 | 28.3 | 31.3 | 0.394 | 57.5 |
| 600 | 30.1 | 34.3 | 0.434 | 55.1 |
| 900 | 31.0 | 37.3 | 0.456 | 51.5 |

Sources of the error bar on the first-order volume expansion of S7, added in quadrature
| Source | Arithmetic | Change (10⁻⁶/K) |
| --- | --- | --- |
| supercell, mesh and strain | 26.78 − 26.42 | 0.36 |
| the two theories | 28.86 − 26.42 | 2.44 |

Limits and warnings
No bar covers anharmonicity beyond the quasi-harmonic level or the functional's error.
With the force constants interpolated between the supercell's own wave vectors, S7 has imaginary modes down to 0.33i THz, which are left out of any sum that meets them. At q = (1/4, 0, −1/4) in the conventional cell's reciprocal axes, interpolation gives 0.33i THz, and a supercell that holds that wave vector gives 0.39 THz. So that mode is an artefact of the interpolation. False softness tends to overstate the atoms' thermal motion, and makes other values that hang on the lowest modes less sure.
For Ag in S7 44% of the rms force isn't harmonic at 300 K, so that element's motion is rough from there.
No separate long-range electric term is added to the phonons, so the splitting of longitudinal from transverse optical modes is missing at Γ and rough near it.
Values above room temperature assume that the phase survives.

Wall time and hardware
The relaxation and the phonons at rest, under strain and at each volume, with their tests, in the learned potential, for S7 (45 atoms in the cell): 141 s on one H100 and 20 CPU cores, both shared with up to five other calculations.
